# Powder patterns and thermal motion: Co12PbO19, polymorph S8

DFT here is VASP in r²SCAN+rVV10.

The nominal charges in Co12PbO19 are Co +3, Pb +2 and O -2.

Conventional cell of polymorph S8 at 300 K, from DFT's static cell and the learned potential's expansion by zero-point and thermal motion together
| Space group | a (Å) | b | c | α (°) | β | γ |
| --- | --- | --- | --- | --- | --- | --- |
| Cm | 9.772 | 5.623 | 22.738 | 90.0 | 101.7 | 90.0 |

Its highest X-ray peaks from 2θ = 3.1° to 70°, simulated for a wavelength of 1.5406 Å and lines 0.12° wide, each given by the reflection that adds the most at its top, and how far the learned potential's own cell would shift that
| h k l | d (Å) | 2θ (°) | Peak's height (highest = 100) | Shift in 2θ (°) |
| --- | --- | --- | --- | --- |
| 3 1 −1 | 2.815 | 31.76 | 100 | −0.09 |
| 1 1 −7 | 2.794 | 32.00 | 37 | −0.09 |
| 0 2 4 | 2.510 | 35.75 | 54 | −0.09 |
| 3 1 3 | 2.461 | 36.48 | 42 | −0.09 |
| 3 1 −6 | 2.438 | 36.84 | 50 | −0.11 |
| 6 2 −3 | 1.409 | 66.27 | 41 | −0.20 |

Mean square displacements in S8 at 300 K, in the learned potential (Å²)
| O | Co | Pb |
| --- | --- | --- |
| 0.0045 | 0.0030 | 0.0082 |

Limits and warnings
Texture, absorption, anomalous scattering and diffuse scattering are left out.
The neutron pattern is the nuclei's alone, with no magnetic lines.
For Pb in S8 47% of the rms force isn't harmonic at 600 K, so that element's motion is rough from there.
No separate long-range electric term is added to the phonons, so the splitting of longitudinal from transverse optical modes is missing at Γ and rough near it.
Fluorescence from Co would raise the background at this wavelength (copper Kα₁).


DFT did not finish relaxing S8, so its peaks' angles, and their shifts in the learned potential's cell, are for a cell that isn't
  at DFT's minimum.

Further known sources of error: a numerical error that none of the above covers.